# Thermal expansion and heat capacity: Tl4Bi3Sb13, polymorph F3

Tl4Bi3Sb13 is treated as an alloy, with no charges.

Thermal expansion and heat capacity of polymorph F3, from harmonic phonons in the learned potential
Polymorph F3 is an ensemble of orderings. The values are for ordering F3-1 (P-1, 40 atoms) and ordering F3-354 (P1, 40 atoms), which stand for 53% and 46% of its weight at 300 K, each for itself and for any uncalculated orderings that are assigned to it. Its values are their averages with those weights, scaled to add up to one, at every temperature, and a spread is their weighted standard deviation. Each is a periodic ordering, so disorder within a crystal isn't included.
| At 300 K | Value | Error bar | The bar covers | Spread among orderings |
| --- | --- | --- | --- | --- |
| Volume expansion, first order (10⁻⁶/K) | 50.7 | ±9.5 | supercell, mesh and strain; the overall force ratio to DFT; the two theories (for some orderings) | 1.1 |
| Grüneisen parameter, αBV/Cv | 1.39 | ±0.24 | supercell, mesh and strain; the overall force ratio to DFT; the two theories (for some orderings) | 0.03 |
| Cp (J/(K mol of atoms)) | 25.16 | ±0.24 | supercell, mesh and strain; the expansion's bar | 0.02 |
| Vibrational entropy (J/(K mol of atoms)) | 52.49 | ±0.64 | supercell, mesh and strain; the overall force ratio to DFT | 0.24 |
| Static bulk modulus (GPa) | 37.1 | ±2.0 | supercell, mesh and strain; the overall force ratio to DFT | 0.0 |
| Cp (J/(g K)) | 0.166 | ±0.002 | supercell, mesh and strain; the expansion's bar | 0.000 |
| Debye temperature of the hot limit, from the mean square frequency (K) | 163 | not calculated | nothing | 3 |

Linear expansion of ordering F3-1 at 300 K, to first order (10⁻⁶/K)
| Run | Along a | Along b | Along c | Least principal value | Middle | Greatest |
| --- | --- | --- | --- | --- | --- | --- |
| Main | 17.2 | 4.3 | 30.9 | 3.8 | 16.8 | 31.1 |
| Repeated with other settings | 19.9 | 11.2 | 7.8 | 4.2 | 12.9 | 28.4 |

Against temperature
| T (K) | Volume expansion, first order (10⁻⁶/K) | Volume expansion, quasi-harmonic over volume (10⁻⁶/K) | Cp, first order (J/(g K)) | Bulk modulus, quasi-harmonic over volume (GPa) |
| --- | --- | --- | --- | --- |
| 100 | 47.5 | none | 0.147 | none |
| 200 | 50.2 | none | 0.162 | none |
| 300 | 50.7 | none | 0.166 | none |
| 400 | 50.9 | none | 0.169 | none |
| 600 | 51.1 | none | 0.172 | none |
| 900 | 51.1 | none | 0.176 | none |

Sources of the error bar on the first-order volume expansion of ordering F3-1, added in quadrature
| Source | Arithmetic | Change (10⁻⁶/K) |
| --- | --- | --- |
| supercell, mesh and strain | 45.43 − 51.79 | −6.36 |
| the overall force ratio to DFT | 51.79 × (0.95²/0.99 − 1) | −4.58 |

Sources of the error bar on the first-order volume expansion of ordering F3-354, which adds most to the mean bar, added in quadrature
| Source | Arithmetic | Change (10⁻⁶/K) |
| --- | --- | --- |
| supercell, mesh and strain | 49.36 − 49.54 | −0.18 |
| the two theories | 59.98 − 49.54 | 10.44 |
| the overall force ratio to DFT | 49.54 × (0.95²/0.99 − 1) | −4.38 |

Limits and warnings
Each error bar is the weighted mean of the orderings' own.
No bar covers anharmonicity beyond the quasi-harmonic level or the functional's error. The test against DFT enters only as overall ratios of the forces in a fixed cell, and strains nothing, so the potential's error can be far over these bars, most of all in the bulk modulus.
The two runs' linear values differ by over half of their range, so the anisotropy isn't resolved.
For ordering F3-1 the route over volume gave too little to compare with, so the expansion's bar lacks the two theories' difference, which may be its largest part.
In ordering F3-1 43% of the rms force at 600 K isn't harmonic, so its values at that temperature and above are rough.
In ordering F3-354 49% of the rms force at 600 K isn't harmonic, so its values at that temperature and above are rough.
Values above room temperature assume that the phase survives. The electrons' heat capacity is left out.

Wall time and hardware
The relaxation and the phonons at rest, under strain and at each volume, with their tests, in the learned potential, for ordering F3-1 (40 atoms in the cell): 205 s on one H100 and 20 CPU cores, both shared with up to five other calculations.
The relaxation and the phonons at rest, under strain and at each volume, with their tests, in the learned potential, for ordering F3-354 (40 atoms in the cell): 32 s on one H100 and 20 CPU cores, both shared with up to five other calculations.




Further known sources of error: the size of the finite steps or strains.